# A search under pressure: Ba5MgZnFeAgBr18

DFT here is VASP in r²SCAN+rVV10.

S1 at 4 GPa, as DFT relaxed it:
P1; a 8.840, b 9.210, c 9.404, α 102.1, β 98.2, γ 95.8
Ba 0.827 0.890 0.915
Ba 0.116 0.743 0.420
Ba 0.962 0.303 0.642
Ba 0.453 0.275 0.771
Ba 0.283 0.229 0.242
Mg 0.667 0.939 0.332
Zn 0.829 0.368 0.167
Fe 0.309 0.833 0.913
Ag 0.587 0.625 0.543
Br 0.070 0.709 0.750
Br 0.715 0.542 0.778
Br 0.077 0.476 0.123
Br 0.905 0.144 0.252
Br 0.202 0.087 0.508
Br 0.839 0.929 0.572
Br 0.450 0.739 0.335
Br 0.280 0.470 0.540
Br 0.386 0.607 0.945
Br 0.167 0.124 0.889
Br 0.529 0.004 0.088
Br 0.159 0.876 0.121
Br 0.798 0.741 0.182
Br 0.557 0.392 0.128
Br 0.841 0.507 0.431
Br 0.595 0.191 0.471
Br 0.783 0.213 0.887
Br 0.450 0.886 0.717
Ba has 9 or 10 Br at 3.09–3.68 Å; Mg has 6 Br at 2.53–2.97 Å; Zn has 5 Br at 2.42–2.67 Å; Fe has 5 Br at 2.32–2.53 Å; Ag has 5 Br at 2.61–3.07 Å.

VASP's OSZICAR for S1 at 4 GPa, and the stress from its OUTCAR, to which the script adds a correction for the finite basis (the Pulay stress):
       N       E                     dE             d eps       ncg     rms          rms(c)
DAV:   1     0.362957799143E+04    0.36296E+04   -0.91552E+04  8800   0.188E+03
DAV:   2     0.478363323357E+03   -0.31512E+04   -0.30231E+04 12628   0.725E+02
DAV:   3    -0.362113997337E+03   -0.84048E+03   -0.79963E+03 16536   0.433E+02
DAV:   4    -0.508731640131E+03   -0.14662E+03   -0.13928E+03 16440   0.201E+02
DAV:   5    -0.528528990051E+03   -0.19797E+02   -0.18674E+02 16576   0.670E+01
DAV:   6    -0.532090673053E+03   -0.35617E+01   -0.33939E+01 16472   0.217E+01    0.253E+01
DAV:   7    -0.467561817101E+03    0.64529E+02   -0.72696E+01 15832   0.937E+01    0.120E+01
DAV:   8    -0.467028068159E+03    0.53375E+00   -0.10589E+01 16224   0.404E+01    0.959E+00
DAV:   9    -0.466874129777E+03    0.15394E+00   -0.23320E+00 16312   0.153E+01    0.823E+00
DAV:  10    -0.466535635629E+03    0.33849E+00   -0.15689E+00 14552   0.771E+00    0.471E+00
DAV:  11    -0.466643418505E+03   -0.10778E+00   -0.81419E-01 15944   0.534E+00    0.241E+00
DAV:  12    -0.466647866695E+03   -0.44482E-02   -0.89750E-02 15984   0.352E+00    0.155E+00
DAV:  13    -0.466651885506E+03   -0.40188E-02   -0.24749E-02 16016   0.105E+00    0.614E-01
DAV:  14    -0.466650484630E+03    0.14009E-02   -0.16635E-02 15928   0.215E+00    0.225E-01
DAV:  15    -0.466650988674E+03   -0.50404E-03   -0.43666E-03 15968   0.523E-01    0.155E-01
DAV:  16    -0.466650841796E+03    0.14688E-03   -0.73077E-04 15680   0.490E-01    0.552E-02
DAV:  17    -0.466650848605E+03   -0.68089E-05   -0.25009E-04 14880   0.995E-02    0.342E-02
DAV:  18    -0.466650850453E+03   -0.18484E-05   -0.34656E-05  9208   0.616E-02
   1 F= -.46665085E+03 E0= -.46665085E+03  d E =-.128257E-10  mag=     5.0000
  in kB      39.39293    39.39895    39.24661    -0.03726    -0.00173    -0.02483
  external pressure =       39.35 kB  Pullay stress =        0.00 kB

P1 at 4 GPa, as DFT relaxed it:
P1; a 8.666, b 9.261, c 9.408, α 101.0, β 90.0, γ 95.2
Ba 0.680 0.443 0.112
Ba 0.847 0.189 0.517
Ba 0.019 0.064 0.992
Ba 0.113 0.717 0.387
Ba 0.234 0.553 0.884
Mg 0.411 0.004 0.725
Zn 0.319 0.211 0.384
Fe 0.688 0.689 0.619
Ag 0.604 0.841 0.098
Br 0.988 0.394 0.255
Br 0.617 0.436 0.473
Br 0.119 0.009 0.663
Br 0.714 0.965 0.755
Br 0.615 0.626 0.859
Br 0.471 0.275 0.817
Br 0.712 0.109 0.169
Br 0.332 0.908 0.957
Br 0.755 0.786 0.397
Br 0.403 0.652 0.197
Br 0.197 0.375 0.561
Br 0.480 0.042 0.456
Br 0.396 0.723 0.602
Br 0.952 0.644 0.673
Br 0.347 0.271 0.154
Br 0.918 0.331 0.855
Br 0.092 0.027 0.306
Br 0.958 0.716 0.066
Ba has 8 to 10 Br at 3.09–3.69 Å; Mg has 6 Br at 2.51–2.70 Å; Zn has 4 Br at 2.35–2.49 Å; Fe has 6 Br at 2.43–2.62 Å; Ag has 4 Br at 2.53–2.88 Å.

VASP's OSZICAR for P1 at 4 GPa, and the stress from its OUTCAR, to which the script adds a correction for the finite basis (the Pulay stress):
       N       E                     dE             d eps       ncg     rms          rms(c)
DAV:   1     0.361714930837E+04    0.36171E+04   -0.90412E+04  8792   0.187E+03
DAV:   2     0.473093863326E+03   -0.31441E+04   -0.30147E+04 12560   0.723E+02
DAV:   3    -0.362934949672E+03   -0.83603E+03   -0.79608E+03 16568   0.434E+02
DAV:   4    -0.509610849629E+03   -0.14668E+03   -0.13889E+03 16456   0.200E+02
DAV:   5    -0.529105849932E+03   -0.19495E+02   -0.18464E+02 16576   0.671E+01
DAV:   6    -0.532575916690E+03   -0.34701E+01   -0.33155E+01 16464   0.214E+01    0.247E+01
DAV:   7    -0.467887696799E+03    0.64688E+02   -0.70426E+01 15688   0.913E+01    0.121E+01
DAV:   8    -0.466996563030E+03    0.89113E+00   -0.11037E+01 16192   0.483E+01    0.921E+00
DAV:   9    -0.466845986470E+03    0.15058E+00   -0.26771E+00 16032   0.131E+01    0.791E+00
DAV:  10    -0.466512522793E+03    0.33346E+00   -0.16250E+00 14624   0.101E+01    0.427E+00
DAV:  11    -0.466627677703E+03   -0.11515E+00   -0.85268E-01 15792   0.589E+00    0.228E+00
DAV:  12    -0.466625801695E+03    0.18760E-02   -0.10382E-01 16096   0.351E+00    0.156E+00
DAV:  13    -0.466631104016E+03   -0.53023E-02   -0.23801E-02 16160   0.186E+00    0.896E-01
DAV:  14    -0.466627508847E+03    0.35952E-02   -0.29093E-02 15768   0.335E+00    0.348E-01
DAV:  15    -0.466628330482E+03   -0.82163E-03   -0.80550E-03 15816   0.956E-01    0.208E-01
DAV:  16    -0.466628133441E+03    0.19704E-03   -0.11109E-03 16168   0.473E-01    0.685E-02
DAV:  17    -0.466628072258E+03    0.61183E-04   -0.27314E-04 15504   0.149E-01    0.419E-02
DAV:  18    -0.466628090801E+03   -0.18543E-04   -0.55199E-05 10472   0.125E-01    0.202E-02
DAV:  19    -0.466628096768E+03   -0.59668E-05   -0.24623E-05  8552   0.584E-02
   1 F= -.46662810E+03 E0= -.46662810E+03  d E =-.141731E-51  mag=     5.0000
  in kB      38.77920    38.93180    38.91869     0.01764     0.03854     0.00312
  external pressure =       38.88 kB  Pullay stress =        0.00 kB

P3 at 4 GPa, as DFT relaxed it:
P1; a 8.949, b 8.961, c 8.974, α 86.4, β 86.6, γ 86.5
Ba 0.847 0.516 0.176
Ba 0.003 0.027 0.009
Ba 0.180 0.840 0.511
Ba 0.359 0.349 0.334
Ba 0.677 0.660 0.700
Mg 0.106 0.423 0.765
Zn 0.430 0.771 0.092
Fe 0.754 0.094 0.437
Ag 0.470 0.138 0.817
Br 0.149 0.363 0.045
Br 0.708 0.819 0.031
Br 0.705 0.366 0.481
Br 0.831 0.366 0.849
Br 0.832 0.823 0.399
Br 0.704 0.174 0.171
Br 0.480 0.680 0.379
Br 0.031 0.138 0.354
Br 0.017 0.707 0.809
Br 0.153 0.730 0.170
Br 0.154 0.140 0.706
Br 0.061 0.502 0.486
Br 0.763 0.033 0.712
Br 0.393 0.424 0.699
Br 0.363 0.048 0.105
Br 0.482 0.044 0.481
Br 0.510 0.504 0.042
Br 0.381 0.823 0.808
Ba has 9 or 10 Br at 3.08–3.65 Å; Mg has 6 Br at 2.58–2.67 Å; Zn has 6 Br at 2.51–2.70 Å; Fe has 6 Br at 2.49–2.59 Å; Ag has 6 Br at 2.77–3.18 Å.

VASP's OSZICAR for P3 at 4 GPa, and the stress from its OUTCAR, to which the script adds a correction for the finite basis (the Pulay stress):
       N       E                     dE             d eps       ncg     rms          rms(c)
DAV:   1     0.360802478643E+04    0.36080E+04   -0.91635E+04  8832   0.190E+03
DAV:   2     0.474467641627E+03   -0.31336E+04   -0.30050E+04 12628   0.727E+02
DAV:   3    -0.359543305940E+03   -0.83401E+03   -0.79385E+03 16532   0.431E+02
DAV:   4    -0.507174701100E+03   -0.14763E+03   -0.13987E+03 16452   0.200E+02
DAV:   5    -0.527630735852E+03   -0.20456E+02   -0.19184E+02 16576   0.678E+01
DAV:   6    -0.531407142550E+03   -0.37764E+01   -0.35915E+01 16464   0.218E+01    0.247E+01
DAV:   7    -0.467041776595E+03    0.64365E+02   -0.71255E+01 15688   0.916E+01    0.120E+01
DAV:   8    -0.466406114951E+03    0.63566E+00   -0.11316E+01 16104   0.416E+01    0.930E+00
DAV:   9    -0.466271290111E+03    0.13482E+00   -0.26779E+00 16208   0.142E+01    0.793E+00
DAV:  10    -0.465934064240E+03    0.33723E+00   -0.15559E+00 14488   0.691E+00    0.453E+00
DAV:  11    -0.466033725996E+03   -0.99662E-01   -0.77364E-01 15704   0.517E+00    0.222E+00
DAV:  12    -0.466041418057E+03   -0.76921E-02   -0.87091E-02 15944   0.297E+00    0.144E+00
DAV:  13    -0.466045641614E+03   -0.42236E-02   -0.22537E-02 15880   0.743E-01    0.487E-01
DAV:  14    -0.466045402421E+03    0.23919E-03   -0.11125E-02 15448   0.818E-01    0.178E-01
DAV:  15    -0.466045761526E+03   -0.35910E-03   -0.24344E-03 16072   0.356E-01    0.117E-01
DAV:  16    -0.466045651119E+03    0.11041E-03   -0.43862E-04 15600   0.259E-01    0.463E-02
DAV:  17    -0.466045661145E+03   -0.10027E-04   -0.10835E-04 13864   0.956E-02    0.261E-02
DAV:  18    -0.466045668286E+03   -0.71411E-05   -0.15778E-05  7600   0.506E-02
   1 F= -.46604567E+03 E0= -.46604567E+03  d E =-.753808E-52  mag=     5.0000
  in kB      39.28648    39.24959    39.33111     0.04434     0.03970     0.04339
  external pressure =       39.29 kB  Pullay stress =        0.00 kB

ZnBr2 at 4 GPa, as DFT relaxed it:
P42/nmc (origin choice 1); a 3.732, b 3.732, c 10.626, α 90.0, β 90.0, γ 90.0
Zn 2b 0.500 0.500 0.000
Br 4d 0.000 0.500 0.139
Zn has 4 Br at 2.38 Å.

VASP's OSZICAR for ZnBr2 at 4 GPa, and the stress from its OUTCAR, to which the script adds a correction for the finite basis (the Pulay stress):
       N       E                     dE             d eps       ncg     rms          rms(c)
DAV:   1    -0.751565910443E+02   -0.75157E+02   -0.11159E+00  2536   0.191E+01    0.116E+00
DAV:   2    -0.751217210061E+02    0.34870E-01   -0.22751E-01  2352   0.178E+01    0.275E-01
DAV:   3    -0.751224321582E+02   -0.71115E-03   -0.11157E-02  2744   0.326E+00    0.169E-01
DAV:   4    -0.751224982689E+02   -0.66111E-04   -0.36906E-03  2680   0.570E-01    0.619E-02
DAV:   5    -0.751225022801E+02   -0.40112E-05   -0.33703E-04  2640   0.396E-01    0.292E-02
DAV:   6    -0.751224206398E+02    0.81640E-04   -0.72006E-05  2632   0.201E-01    0.501E-03
DAV:   7    -0.751224312848E+02   -0.10645E-04   -0.46234E-06  1704   0.426E-02    0.283E-03
DAV:   8    -0.751224333310E+02   -0.20462E-05   -0.31693E-06  1536   0.150E-02    0.820E-04
DAV:   9    -0.751224342968E+02   -0.96580E-06   -0.46331E-07  1216   0.162E-02
   1 F= -.75122434E+02 E0= -.75122434E+02  d E =-.271928E-13
  in kB      39.70846    39.70846    40.07484     0.00000     0.00000     0.00000
  external pressure =       39.83 kB  Pullay stress =        0.00 kB

AgBr at 4 GPa, as DFT relaxed it:
Fm-3m; a 5.612, b 5.612, c 5.612, α 90.0, β 90.0, γ 90.0
Ag 4a 0.000 0.000 0.000
Br 4b 0.500 0.000 0.000
Ag has 6 Br at 2.81 Å.

VASP's OSZICAR for AgBr at 4 GPa, and the stress from its OUTCAR, to which the script adds a correction for the finite basis (the Pulay stress):
       N       E                     dE             d eps       ncg     rms          rms(c)
DAV:   1    -0.326775648061E+02   -0.32678E+02   -0.71262E-01  1632   0.712E+00    0.835E-01
DAV:   2    -0.326711797032E+02    0.63851E-02   -0.25625E-02  1920   0.209E+00    0.525E-01
DAV:   3    -0.326698040894E+02    0.13756E-02   -0.30241E-03  2016   0.570E-01    0.179E-01
DAV:   4    -0.326696497625E+02    0.15433E-03   -0.84094E-04  1856   0.465E-01    0.284E-02
DAV:   5    -0.326696380978E+02    0.11665E-04   -0.86303E-05  1904   0.155E-01    0.148E-02
DAV:   6    -0.326696442695E+02   -0.61718E-05   -0.93937E-06  1888   0.228E-02    0.116E-03
DAV:   7    -0.326696438625E+02    0.40707E-06   -0.34346E-07  1392   0.334E-03
   1 F= -.32669644E+02 E0= -.32669644E+02  d E =-.334210E-13
  in kB      35.66100    35.66100    35.66100     0.00000     0.00000     0.00000
  external pressure =       35.66 kB  Pullay stress =        0.00 kB

FeBr3 at 4 GPa, as DFT relaxed it:
R-3; a 6.180, b 6.180, c 17.314, α 90.0, β 90.0, γ 120.0
Fe 6c 0.333 0.667 0.000
Br 18f 0.662 0.001 0.084
Fe has 6 Br at 2.51 Å.

VASP's OSZICAR for FeBr3 at 4 GPa, and the stress from its OUTCAR, to which the script adds a correction for the finite basis (the Pulay stress):
       N       E                     dE             d eps       ncg     rms          rms(c)
DAV:   1     0.896011795300E+03    0.89601E+03   -0.39716E+04 15868   0.242E+03
DAV:   2     0.914383125417E+01   -0.88687E+03   -0.83394E+03 15560   0.905E+02
DAV:   3    -0.136395869832E+03   -0.14554E+03   -0.14012E+03 17102   0.397E+02
DAV:   4    -0.146468360343E+03   -0.10072E+02   -0.99541E+01 16448   0.100E+02
DAV:   5    -0.146876432183E+03   -0.40807E+00   -0.40554E+00 16040   0.170E+01
DAV:   6    -0.146898964302E+03   -0.22532E-01   -0.22441E-01 15328   0.439E+00    0.257E+01
DAV:   7    -0.114846883235E+03    0.32052E+02   -0.45165E+01 15152   0.212E+02    0.122E+01
DAV:   8    -0.113992521084E+03    0.85436E+00   -0.97797E+00 17200   0.140E+02    0.122E+01
DAV:   9    -0.114050752532E+03   -0.58231E-01   -0.15208E+00 15250   0.449E+01    0.101E+01
DAV:  10    -0.114008376788E+03    0.42376E-01   -0.19217E-01 15552   0.675E+00    0.813E+00
DAV:  11    -0.114018035352E+03   -0.96586E-02   -0.65918E-01 12744   0.227E+01    0.307E+00
DAV:  12    -0.114019528827E+03   -0.14935E-02   -0.75378E-02 15640   0.915E+00    0.140E+00
DAV:  13    -0.114021134093E+03   -0.16053E-02   -0.11213E-02 15628   0.114E+00    0.601E-01
DAV:  14    -0.114021782724E+03   -0.64863E-03   -0.41948E-03 16608   0.146E+00    0.319E-01
DAV:  15    -0.114022620291E+03   -0.83757E-03   -0.23700E-03 14656   0.113E+00    0.171E-01
DAV:  16    -0.114022373833E+03    0.24646E-03   -0.42737E-04 16040   0.979E-01    0.575E-02
DAV:  17    -0.114022379942E+03   -0.61086E-05   -0.18439E-04 15388   0.358E-01    0.295E-02
DAV:  18    -0.114022411018E+03   -0.31076E-04   -0.25113E-05 10464   0.225E-01    0.909E-03
DAV:  19    -0.114022397713E+03    0.13305E-04   -0.14434E-06  6928   0.112E-01    0.874E-03
DAV:  20    -0.114022401337E+03   -0.36247E-05   -0.96435E-07  6352   0.621E-02    0.349E-03
DAV:  21    -0.114022403217E+03   -0.18798E-05   -0.22533E-06  7504   0.245E-02
   1 F= -.11402240E+03 E0= -.11402240E+03  d E =-.130502E-14  mag=    10.0000
  in kB      32.20977    32.20977    32.60157     0.00004     0.00000     0.00000
  external pressure =       32.34 kB  Pullay stress =        0.00 kB

BaBr2 at 4 GPa, as DFT relaxed it:
P-62m; a 8.257, b 8.257, c 4.633, α 90.0, β 90.0, γ 120.0
Ba 1a 0.000 0.000 0.000
Ba 2d 0.667 0.333 0.500
Br 3g 0.000 0.257 0.500
Br 3f 0.591 0.000 0.000
Ba has 9 Br at 3.12–3.41 Å.

VASP's OSZICAR for BaBr2 at 4 GPa, and the stress from its OUTCAR, to which the script adds a correction for the finite basis (the Pulay stress):
       N       E                     dE             d eps       ncg     rms          rms(c)
DAV:   1    -0.183161065362E+03   -0.18316E+03   -0.23381E+00  1120   0.855E+00    0.106E+00
DAV:   2    -0.183161134225E+03   -0.68863E-04   -0.17399E-01  1592   0.272E+00    0.759E-01
DAV:   3    -0.183150193491E+03    0.10941E-01   -0.89776E-02  1368   0.119E+00    0.240E-01
DAV:   4    -0.183149189983E+03    0.10035E-02   -0.17317E-02  1440   0.636E-01    0.138E-01
DAV:   5    -0.183149455061E+03   -0.26508E-03   -0.54961E-04  1512   0.148E-01    0.754E-02
DAV:   6    -0.183149363510E+03    0.91550E-04   -0.64282E-04  1384   0.983E-02    0.150E-02
DAV:   7    -0.183149373344E+03   -0.98338E-05   -0.83558E-05  1432   0.485E-02    0.115E-02
DAV:   8    -0.183149371406E+03    0.19381E-05   -0.50972E-06  1016   0.122E-02
   1 F= -.18314937E+03 E0= -.18314937E+03  d E =-.842061E-14
  in kB      39.77693    39.77693    39.59225    -0.00000    -0.00000     0.00000
  external pressure =       39.72 kB  Pullay stress =        0.00 kB

MgBr2 at 4 GPa, as DFT relaxed it:
P-3m1; a 3.718, b 3.718, c 5.856, α 90.0, β 90.0, γ 120.0
Mg 1a 0.000 0.000 0.000
Br 2d 0.333 0.667 0.255
Mg has 6 Br at 2.62 Å.

VASP's OSZICAR for MgBr2 at 4 GPa, and the stress from its OUTCAR, to which the script adds a correction for the finite basis (the Pulay stress):
       N       E                     dE             d eps       ncg     rms          rms(c)
DAV:   1    -0.352168702401E+02   -0.35217E+02   -0.70717E-01  1824   0.266E+00    0.384E-01
DAV:   2    -0.352095236769E+02    0.73466E-02   -0.25680E-02  2464   0.500E-01    0.192E-01
DAV:   3    -0.352082201356E+02    0.13035E-02   -0.88258E-03  2208   0.235E-01    0.744E-02
DAV:   4    -0.352082429834E+02   -0.22848E-04   -0.41005E-04  2240   0.737E-02    0.246E-02
DAV:   5    -0.352082391366E+02    0.38468E-05   -0.62015E-05  2480   0.273E-02    0.582E-03
DAV:   6    -0.352082388557E+02    0.28084E-06   -0.36471E-06  2192   0.568E-03
   1 F= -.35208239E+02 E0= -.35208239E+02  d E =-.127502E-25
  in kB      39.37926    39.37926    39.89564    -0.00000     0.00000     0.00000
  external pressure =       39.55 kB  Pullay stress =        0.00 kB
